# Phonons of S40 in DFT: Na2Li2TiSiF12

Calculated with VASP (r²SCAN+rVV10) and phonopy.

## The displacements

| Run | Atom | Displacement (Å) | Energy above the undisplaced cell (meV) | Restoring force over displacement (eV/Å²) | Electronic steps |
| --- | --- | --- | --- | --- | --- |
| 1 | Li 1 | −0.0115 0.0000 0.0163 | 2.23 | 4.923 | 13 |
| 2 | Li 1 | −0.0116 0.0000 −0.0163 | 2.74 | 3.251 | 12 |
| 3 | Li 1 | 0.0000 −0.0200 0.0000 | 2.48 | 3.147 | 12 |
| 4 | Li 5 | −0.0115 0.0000 0.0163 | 2.51 | 3.031 | 13 |
| 5 | Li 5 | −0.0116 0.0000 −0.0163 | 2.53 | 2.408 | 12 |
| 6 | Li 5 | 0.0000 −0.0200 0.0000 | 2.87 | 4.347 | 12 |
| 7 | F 9 | −0.0115 0.0000 0.0163 | 2.81 | 4.369 | 13 |
| 8 | F 9 | −0.0116 0.0000 −0.0163 | 3.18 | 6.209 | 12 |
| 9 | F 9 | 0.0000 −0.0200 0.0000 | 4.63 | 14.071 | 12 |
| 10 | F 13 | −0.0115 0.0000 0.0163 | 4.96 | 16.456 | 12 |
| 11 | F 13 | −0.0116 0.0000 −0.0163 | 4.05 | 10.140 | 12 |
| 12 | F 13 | 0.0000 −0.0200 0.0000 | 2.75 | 4.296 | 13 |
| 13 | F 15 | −0.0115 0.0000 0.0163 | 5.34 | 16.841 | 12 |
| 14 | F 15 | −0.0116 0.0000 −0.0163 | 3.79 | 9.494 | 12 |
| 15 | F 15 | 0.0000 −0.0200 0.0000 | 2.62 | 3.686 | 13 |
| 16 | F 21 | −0.0115 0.0000 0.0163 | 4.19 | 12.750 | 13 |
| 17 | F 21 | −0.0116 0.0000 −0.0163 | 6.12 | 20.580 | 12 |
| 18 | F 21 | 0.0000 −0.0200 0.0000 | 3.23 | 6.862 | 13 |
| 19 | F 23 | −0.0115 0.0000 0.0163 | 4.01 | 10.005 | 13 |
| 20 | F 23 | −0.0116 0.0000 −0.0163 | 3.59 | 7.062 | 13 |
| 21 | F 23 | 0.0000 −0.0200 0.0000 | 4.81 | 15.170 | 13 |
| 22 | F 27 | −0.0115 0.0000 0.0163 | 4.71 | 12.691 | 13 |
| 23 | F 27 | −0.0116 0.0000 −0.0163 | 5.44 | 18.718 | 13 |
| 24 | F 27 | 0.0000 −0.0200 0.0000 | 3.27 | 6.507 | 13 |
| 25 | F 29 | −0.0115 0.0000 0.0163 | 4.33 | 12.890 | 13 |
| 26 | F 29 | −0.0116 0.0000 −0.0163 | 3.17 | 7.601 | 13 |
| 27 | F 29 | 0.0000 −0.0200 0.0000 | 3.57 | 9.514 | 13 |
| 28 | F 33 | −0.0115 0.0000 0.0163 | 3.69 | 8.949 | 13 |
| 29 | F 33 | −0.0116 0.0000 −0.0163 | 3.16 | 7.223 | 13 |
| 30 | F 33 | 0.0000 −0.0200 0.0000 | 5.22 | 17.193 | 13 |
| 31 | F 37 | −0.0115 0.0000 0.0163 | 2.79 | 4.953 | 12 |
| 32 | F 37 | −0.0116 0.0000 −0.0163 | 4.01 | 11.086 | 12 |
| 33 | F 37 | 0.0000 −0.0200 0.0000 | 3.59 | 7.714 | 12 |
| 34 | F 41 | −0.0115 0.0000 0.0163 | 2.60 | 4.581 | 13 |
| 35 | F 41 | −0.0116 0.0000 −0.0163 | 3.21 | 7.496 | 12 |
| 36 | F 41 | 0.0000 −0.0200 0.0000 | 4.46 | 13.008 | 12 |
| 37 | F 45 | −0.0115 0.0000 0.0163 | 3.12 | 4.909 | 12 |
| 38 | F 45 | −0.0116 0.0000 −0.0163 | 3.99 | 9.388 | 12 |
| 39 | F 45 | 0.0000 −0.0200 0.0000 | 3.13 | 6.962 | 12 |
| 40 | F 49 | −0.0115 0.0000 0.0163 | 4.57 | 13.598 | 13 |
| 41 | F 49 | −0.0116 0.0000 −0.0163 | 3.53 | 7.970 | 13 |
| 42 | F 49 | 0.0000 −0.0200 0.0000 | 4.24 | 11.948 | 13 |
| 43 | Na 57 | −0.0115 0.0000 0.0163 | 2.56 | 3.181 | 13 |
| 44 | Na 57 | −0.0116 0.0000 −0.0163 | 2.54 | 3.877 | 12 |
| 45 | Na 57 | 0.0000 −0.0200 0.0000 | 2.27 | 2.267 | 13 |
| 46 | Na 59 | −0.0115 0.0000 0.0163 | 2.62 | 3.948 | 13 |
| 47 | Na 59 | −0.0116 0.0000 −0.0163 | 2.41 | 2.883 | 12 |
| 48 | Na 59 | 0.0000 −0.0200 0.0000 | 2.29 | 2.620 | 13 |
| 49 | Si 65 | −0.0115 0.0000 0.0163 | 9.70 | 39.190 | 12 |
| 50 | Si 65 | −0.0116 0.0000 −0.0163 | 9.95 | 40.201 | 13 |
| 51 | Si 65 | 0.0000 −0.0200 0.0000 | 9.59 | 39.365 | 12 |
| 52 | Ti 69 | −0.0115 0.0000 0.0163 | 8.49 | 32.896 | 12 |
| 53 | Ti 69 | −0.0116 0.0000 −0.0163 | 7.98 | 31.366 | 12 |
| 54 | Ti 69 | 0.0000 −0.0200 0.0000 | 8.40 | 32.532 | 12 |
| 55 | Li 1 | 0.0115 0.0000 −0.0163 | 2.53 | 2.741 | 12 |
| 56 | Li 1 | 0.0116 0.0000 0.0163 | 2.61 | 4.977 | 13 |
| 57 | Li 1 | 0.0000 0.0200 0.0000 | 2.61 | 4.556 | 12 |
| 58 | Li 5 | 0.0115 0.0000 −0.0163 | 2.50 | 1.809 | 13 |
| 59 | Li 5 | 0.0116 0.0000 0.0163 | 2.52 | 3.560 | 13 |
| 60 | Li 5 | 0.0000 0.0200 0.0000 | 2.79 | 4.078 | 12 |
| 61 | F 9 | 0.0115 0.0000 −0.0163 | 2.70 | 4.455 | 13 |
| 62 | F 9 | 0.0116 0.0000 0.0163 | 3.06 | 6.287 | 12 |
| 63 | F 9 | 0.0000 0.0200 0.0000 | 4.94 | 15.052 | 12 |
| 64 | F 13 | 0.0115 0.0000 −0.0163 | 5.64 | 17.871 | 12 |
| 65 | F 13 | 0.0116 0.0000 0.0163 | 3.76 | 10.225 | 12 |
| 66 | F 13 | 0.0000 0.0200 0.0000 | 2.77 | 4.435 | 13 |
| 67 | F 15 | 0.0115 0.0000 −0.0163 | 4.88 | 15.541 | 12 |
| 68 | F 15 | 0.0116 0.0000 0.0163 | 3.76 | 9.496 | 12 |
| 69 | F 15 | 0.0000 0.0200 0.0000 | 2.60 | 3.662 | 13 |
| 70 | F 21 | 0.0115 0.0000 −0.0163 | 4.77 | 13.165 | 13 |
| 71 | F 21 | 0.0116 0.0000 0.0163 | 5.52 | 18.750 | 13 |
| 72 | F 21 | 0.0000 0.0200 0.0000 | 3.26 | 6.868 | 13 |
| 73 | F 23 | 0.0115 0.0000 −0.0163 | 3.71 | 9.874 | 13 |
| 74 | F 23 | 0.0116 0.0000 0.0163 | 2.99 | 7.123 | 13 |
| 75 | F 23 | 0.0000 0.0200 0.0000 | 5.26 | 16.404 | 13 |
| 76 | F 27 | 0.0115 0.0000 −0.0163 | 4.03 | 12.190 | 13 |
| 77 | F 27 | 0.0116 0.0000 0.0163 | 6.18 | 20.621 | 13 |
| 78 | F 27 | 0.0000 0.0200 0.0000 | 3.09 | 6.433 | 13 |
| 79 | F 29 | 0.0115 0.0000 −0.0163 | 4.68 | 13.390 | 13 |
| 80 | F 29 | 0.0116 0.0000 0.0163 | 3.63 | 7.634 | 13 |
| 81 | F 29 | 0.0000 0.0200 0.0000 | 4.09 | 9.887 | 13 |
| 82 | F 33 | 0.0115 0.0000 −0.0163 | 3.68 | 9.092 | 13 |
| 83 | F 33 | 0.0116 0.0000 0.0163 | 3.48 | 7.178 | 13 |
| 84 | F 33 | 0.0000 0.0200 0.0000 | 5.71 | 18.624 | 13 |
| 85 | F 37 | 0.0115 0.0000 −0.0163 | 2.92 | 4.864 | 12 |
| 86 | F 37 | 0.0116 0.0000 0.0163 | 4.25 | 11.518 | 12 |
| 87 | F 37 | 0.0000 0.0200 0.0000 | 3.26 | 7.812 | 12 |
| 88 | F 41 | 0.0115 0.0000 −0.0163 | 2.96 | 4.453 | 13 |
| 89 | F 41 | 0.0116 0.0000 0.0163 | 3.51 | 7.398 | 12 |
| 90 | F 41 | 0.0000 0.0200 0.0000 | 4.36 | 12.274 | 12 |
| 91 | F 45 | 0.0115 0.0000 −0.0163 | 2.61 | 5.031 | 12 |
| 92 | F 45 | 0.0116 0.0000 0.0163 | 3.48 | 9.254 | 12 |
| 93 | F 45 | 0.0000 0.0200 0.0000 | 3.43 | 7.085 | 12 |
| 94 | F 49 | 0.0115 0.0000 −0.0163 | 4.48 | 12.895 | 13 |
| 95 | F 49 | 0.0116 0.0000 0.0163 | 3.41 | 7.975 | 13 |
| 96 | F 49 | 0.0000 0.0200 0.0000 | 4.33 | 12.102 | 13 |
| 97 | Na 57 | 0.0115 0.0000 −0.0163 | 2.46 | 2.741 | 13 |
| 98 | Na 57 | 0.0116 0.0000 0.0163 | 2.59 | 3.706 | 12 |
| 99 | Na 57 | 0.0000 0.0200 0.0000 | 2.41 | 2.634 | 13 |
| 100 | Na 59 | 0.0115 0.0000 −0.0163 | 2.56 | 3.088 | 13 |
| 101 | Na 59 | 0.0116 0.0000 0.0163 | 2.51 | 3.509 | 13 |
| 102 | Na 59 | 0.0000 0.0200 0.0000 | 2.43 | 2.413 | 13 |
| 103 | Si 65 | 0.0115 0.0000 −0.0163 | 9.78 | 39.435 | 12 |
| 104 | Si 65 | 0.0116 0.0000 0.0163 | 9.89 | 40.240 | 13 |
| 105 | Si 65 | 0.0000 0.0200 0.0000 | 9.87 | 39.212 | 14 |
| 106 | Ti 69 | 0.0115 0.0000 −0.0163 | 8.38 | 32.786 | 12 |
| 107 | Ti 69 | 0.0116 0.0000 0.0163 | 8.23 | 30.953 | 12 |
| 108 | Ti 69 | 0.0000 0.0200 0.0000 | 8.42 | 32.862 | 12 |

## The run that the report quotes

```
DAV:   6    -0.537106388924E+03   -0.71140E-03   -0.92672E-03  9344   0.368E-01    0.972E-02
DAV:   7    -0.537106338692E+03    0.50232E-04   -0.74843E-04  7928   0.272E-01    0.558E-02
DAV:   8    -0.537106416462E+03   -0.77770E-04   -0.26710E-04  8368   0.650E-02    0.199E-02
DAV:   9    -0.537106435222E+03   -0.18760E-04   -0.48529E-05  6536   0.459E-02    0.648E-03
DAV:  10    -0.537106439990E+03   -0.47674E-05   -0.98389E-06  5080   0.200E-02    0.320E-03
DAV:  11    -0.537106443854E+03   -0.38639E-05   -0.82132E-06  4568   0.173E-02    0.421E-03
DAV:  12    -0.537106443247E+03    0.60615E-06   -0.33181E-06  3736   0.138E-02
   1 F= -.53710644E+03 E0= -.53710644E+03  d E =-.577990E-19
```

```
  FREE ENERGIE OF THE ION-ELECTRON SYSTEM (eV)
  ---------------------------------------------------
  free  energy   TOTEN  =      -537.10644325 eV

  energy  without entropy=     -537.10644325  energy(sigma->0) =     -537.10644325
 POSITION                                       TOTAL-FORCE (eV/Angst)
 -----------------------------------------------------------------------------------
     -2.62601     -6.46323     -3.61504         0.011302     -0.042845      0.019031
     -2.59929     -6.46323      3.58786        -0.006342      0.000458      0.019675
     -0.06135     -4.10148     -0.01230        -0.005488     -0.008225      0.019706
     -5.16395     -4.10148     -0.01488        -0.005633     -0.008756      0.020132
     -4.61282     -1.07981     -3.64208        -0.034949     -0.004300     -0.000288
     -4.58611     -1.07981      3.56082         0.011663     -0.005474      0.006224
     -2.04816     -9.48490     -0.03934        -0.004823      0.001407      0.003579
     -7.15077     -9.48490     -0.04191        -0.006076      0.000338      0.002123
     -4.37542     -5.69775     -3.15807         0.006538      0.009240     -0.006374
     -4.34870     -5.69775      4.04483         0.013238      0.009222     -0.006168
     -6.91336     -4.86696      0.44209         0.016208      0.014709     -0.004516
     -1.81076     -4.86696      0.44467         0.016555      0.015068     -0.001841
     -5.76561     -3.87413      5.37717        -0.000892      0.005669      0.019023
     -5.79232     -3.87413     -1.82573         0.000552      0.003483      0.018901
     -4.60345     -4.15672     -5.34087         0.002782      0.007720     -0.013341
     -4.57674     -4.15672      1.86203         0.002391      0.008292     -0.013851
     -8.33027     -6.69058      1.77443        -0.001749      0.007343      0.000667
     -3.22766     -6.69058      1.77701         0.001683      0.001639      0.021186
     -2.03879     -6.40799     -1.73813        -0.000973      0.004741      0.005734
     -7.14140     -6.40799     -1.74071         0.003022     -0.002155     -0.018633
     -4.11522     -1.30828     -5.58325        -0.000096      0.004849      0.028175
     -4.08851     -1.30828      1.61964        -0.007548      0.005985      0.018968
     -3.77350     -2.67473     -0.30566         0.011825     -0.004619      0.003753
     -8.87610     -2.67473     -0.30823         0.010342     -0.004609      0.005799
     -6.31144     -7.88998      3.29450        -0.030683     -0.141077      0.024291
     -6.33816     -7.88998     -3.90840         0.008742      0.005073      0.004491
     -7.62540     -9.45136      1.99076         0.005573     -0.063230     -0.025845
     -2.52280     -9.45136      1.99334         0.006145     -0.001689     -0.020526
     -5.99000     -2.11448      0.34850        -0.012304     -0.008803     -0.005107
     -0.88739     -2.11448      0.35107        -0.011091     -0.009126     -0.006734
     -3.45205     -8.45023     -3.25166         0.055758     -0.101693     -0.024847
     -3.42534     -8.45023      3.95124        -0.008405      0.003459     -0.006468
     -2.85833     -0.25017     -3.25212        -0.102196     -0.241913      0.033319
     -2.83162     -0.25017      3.95078        -0.015422     -0.013059     -0.009165
     -5.39628    -10.31454      0.34804        -0.010558      0.002202     -0.007053
     -0.29367    -10.31454      0.35062        -0.009069      0.000414     -0.009694
     -4.21260     -5.68580     -0.46954        -0.013069      0.021250      0.000571
     -9.31521     -5.68580     -0.47212        -0.012680      0.020923     -0.001456
     -6.75055     -4.87891      3.13062        -0.004063     -0.001809      0.001513
     -6.77726     -4.87891     -4.07228        -0.007689     -0.012091      0.001294
     -6.03827     -2.42721      3.29085        -0.016496      0.031726      0.000019
     -6.06498     -2.42721     -3.91205        -0.005723      0.014027      0.000446
     -3.50032     -8.13750     -0.30932        -0.007017     -0.010165      0.005245
     -8.60293     -8.13750     -0.31189        -0.007535     -0.012394     -0.000085
     -6.22011     -7.57421      0.34985         0.016765     -0.009649     -0.009941
     -1.11751     -7.57421      0.35243         0.020336     -0.011477     -0.001401
     -3.68217     -2.99050     -3.25031         0.028909      0.025230     -0.001722
     -3.65545     -2.99050      3.95259         0.019957      0.015508     -0.003122
     -5.70614    -10.17206      3.20551         0.091947     -0.129078     -0.018756
     -5.73286    -10.17206     -3.99739         0.015240     -0.021987      0.002151
     -3.16820     -0.39265     -0.39465         0.012373      0.010209     -0.003196
     -8.27080     -0.39265     -0.39723         0.008836      0.009290      0.004135
     -5.08746     -1.11335     -1.60940         0.011325     -0.001407     -0.025613
     -5.06074     -1.11335      5.59350         0.001165     -0.001868     -0.029384
     -1.55056     -9.25643     -1.98052        -0.013360     -0.073149      0.002551
     -6.65317     -9.25643     -1.98309        -0.006266     -0.008802      0.016387
     -5.09539     -7.54075     -1.85056         0.009028     -0.002808     -0.009611
     -5.06867     -7.54075      5.35234        -0.014490     -0.002160     -0.020320
     -2.11882     -2.00171     -1.84171         0.000732     -0.024631      0.014874
     -7.22143     -2.00171     -1.84429        -0.003278     -0.006480     -0.000227
     -7.63333     -3.02396      1.74960        -0.000755     -0.010796     -0.008741
     -2.53073     -3.02396      1.75218        -0.000095     -0.003864     -0.004294
     -4.68348     -8.56300     -5.44445         0.003721      0.014403      0.009442
     -4.65677     -8.56300      1.75845        -0.013092      0.023273      0.008550
     -7.13581     -9.39239      3.61118        -0.005979      0.780620     -0.000059
     -7.16252     -9.37239     -3.59172        -0.001930      0.019304      0.002428
     -9.70047     -1.19232      0.00844        -0.003497      0.008033     -0.001452
     -4.59786     -1.19232      0.01102        -0.005794      0.001653      0.003430
     -7.72148     -6.47788      0.03617        -0.000751     -0.010619      0.015151
     -2.61888     -6.47788      0.03875         0.000560     -0.009634     -0.028281
     -5.15682     -4.08683      3.63891         0.000191     -0.047891     -0.006623
     -5.18354     -4.08683     -3.56399        -0.007552     -0.032430     -0.008229
 -----------------------------------------------------------------------------------
    total drift:                               -0.023278     -0.000846      0.127095
```

## Frequencies at the wave vectors that the supercell holds, in THz

(0.500, 0.500, 0.000): 2.72 2.80 2.87 2.93 2.93 3.01 3.24 3.25 3.28 3.36 3.57 3.60 3.67 3.77 3.79 3.90 3.97 4.03 4.20 4.26 4.47 4.59 4.65 4.70 4.92 4.93 5.07 5.11 5.50 5.55 5.58 5.64 5.71 5.91 5.92 5.98 6.31 6.31 6.57 6.65 6.84 6.95 7.59 7.59 8.01 8.07 8.13 8.24 8.33 8.49 8.50 8.67 8.78 8.90 8.97 9.05 9.17 9.23 9.74 9.77 9.89 9.93 10.72 10.79 11.26 11.42 11.43 11.64 11.91 12.00 12.02 12.07 12.08 12.13 12.38 12.61 12.62 12.78 14.13 14.13 14.16 14.34 14.46 14.64 14.75 14.76 15.00 15.02 15.17 15.28 15.65 15.85 17.24 17.57 17.84 18.13 18.73 18.92 19.77 19.90 20.05 20.08 21.90 21.97 22.26 22.29 23.78 23.99

Further known sources of error: the form of the fit or interpolation; the PAW files or their frozen cores.
